# Phonons of F1 in DFT: Mn2Si3S9O

Calculated with VASP (r²SCAN+rVV10) and phonopy.

## The displacements

| Run | Atom | Displacement (Å) | Energy above the undisplaced cell (meV) | Restoring force over displacement (eV/Å²) | Electronic steps |
| --- | --- | --- | --- | --- | --- |
| 1 | O 1 | 0.0107 0.0169 0.0000 | 6.20 | 31.474 | 23 |
| 2 | O 1 | −0.0024 −0.0055 0.0191 | 8.86 | 44.989 | 23 |
| 3 | O 1 | 0.0164 −0.0114 0.0001 | 0.67 | 4.552 | 23 |
| 4 | Si 3 | 0.0107 0.0169 0.0000 | 5.49 | 27.896 | 23 |
| 5 | Si 3 | −0.0024 −0.0055 0.0191 | 6.58 | 32.224 | 23 |
| 6 | Si 3 | 0.0164 −0.0114 0.0001 | 4.34 | 21.385 | 23 |
| 7 | Si 5 | 0.0107 0.0169 0.0000 | 5.55 | 27.316 | 23 |
| 8 | Si 5 | −0.0024 −0.0055 0.0191 | 5.92 | 30.339 | 23 |
| 9 | Si 5 | 0.0164 −0.0114 0.0001 | 4.59 | 22.489 | 23 |
| 10 | Si 7 | 0.0107 0.0169 0.0000 | 4.40 | 21.761 | 23 |
| 11 | Si 7 | −0.0024 −0.0055 0.0191 | 3.14 | 15.747 | 22 |
| 12 | Si 7 | 0.0164 −0.0114 0.0001 | 3.67 | 18.863 | 23 |
| 13 | S 9 | 0.0107 0.0169 0.0000 | 2.97 | 14.443 | 23 |
| 14 | S 9 | −0.0024 −0.0055 0.0191 | 1.46 | 7.441 | 23 |
| 15 | S 9 | 0.0164 −0.0114 0.0001 | 1.93 | 10.009 | 23 |
| 16 | S 11 | 0.0107 0.0169 0.0000 | 1.71 | 8.355 | 23 |
| 17 | S 11 | −0.0024 −0.0055 0.0191 | 2.28 | 11.050 | 23 |
| 18 | S 11 | 0.0164 −0.0114 0.0001 | 2.54 | 13.271 | 23 |
| 19 | S 13 | 0.0107 0.0169 0.0000 | 3.31 | 16.791 | 23 |
| 20 | S 13 | −0.0024 −0.0055 0.0191 | 1.02 | 4.067 | 23 |
| 21 | S 13 | 0.0164 −0.0114 0.0001 | 2.29 | 10.661 | 23 |
| 22 | S 15 | 0.0107 0.0169 0.0000 | 2.21 | 11.121 | 23 |
| 23 | S 15 | −0.0024 −0.0055 0.0191 | 2.50 | 12.211 | 23 |
| 24 | S 15 | 0.0164 −0.0114 0.0001 | 1.27 | 6.141 | 23 |
| 25 | S 17 | 0.0107 0.0169 0.0000 | 1.82 | 9.191 | 23 |
| 26 | S 17 | −0.0024 −0.0055 0.0191 | 1.13 | 5.361 | 22 |
| 27 | S 17 | 0.0164 −0.0114 0.0001 | 2.75 | 12.882 | 23 |
| 28 | S 19 | 0.0107 0.0169 0.0000 | 1.50 | 7.136 | 23 |
| 29 | S 19 | −0.0024 −0.0055 0.0191 | 2.05 | 10.817 | 23 |
| 30 | S 19 | 0.0164 −0.0114 0.0001 | 1.88 | 9.456 | 23 |
| 31 | S 21 | 0.0107 0.0169 0.0000 | 1.28 | 6.694 | 23 |
| 32 | S 21 | −0.0024 −0.0055 0.0191 | 1.61 | 7.671 | 23 |
| 33 | S 21 | 0.0164 −0.0114 0.0001 | 3.19 | 15.332 | 23 |
| 34 | S 23 | 0.0107 0.0169 0.0000 | 2.19 | 10.677 | 23 |
| 35 | S 23 | −0.0024 −0.0055 0.0191 | 0.39 | 3.621 | 23 |
| 36 | S 23 | 0.0164 −0.0114 0.0001 | 3.37 | 17.202 | 23 |
| 37 | S 25 | 0.0107 0.0169 0.0000 | 2.24 | 11.430 | 23 |
| 38 | S 25 | −0.0024 −0.0055 0.0191 | 2.55 | 12.251 | 22 |
| 39 | S 25 | 0.0164 −0.0114 0.0001 | 2.13 | 10.305 | 22 |
| 40 | Mn 27 | 0.0107 0.0169 0.0000 | 1.95 | 9.269 | 23 |
| 41 | Mn 27 | −0.0024 −0.0055 0.0191 | 1.03 | 5.289 | 23 |
| 42 | Mn 27 | 0.0164 −0.0114 0.0001 | 0.47 | 2.650 | 23 |
| 43 | Mn 29 | 0.0107 0.0169 0.0000 | 1.36 | 7.674 | 23 |
| 44 | Mn 29 | −0.0024 −0.0055 0.0191 | 1.23 | 5.282 | 23 |
| 45 | Mn 29 | 0.0164 −0.0114 0.0001 | 1.16 | 6.419 | 22 |
| 46 | O 1 | −0.0107 −0.0169 −0.0000 | 6.29 | 30.975 | 23 |
| 47 | O 1 | 0.0024 0.0055 −0.0191 | 8.93 | 43.989 | 22 |
| 48 | O 1 | −0.0164 0.0114 −0.0001 | 1.16 | 4.721 | 23 |
| 49 | Si 3 | −0.0107 −0.0169 −0.0000 | 5.58 | 27.433 | 22 |
| 50 | Si 3 | 0.0024 0.0055 −0.0191 | 6.83 | 34.829 | 23 |
| 51 | Si 3 | −0.0164 0.0114 −0.0001 | 3.98 | 20.267 | 22 |
| 52 | Si 5 | −0.0107 −0.0169 −0.0000 | 5.57 | 28.273 | 23 |
| 53 | Si 5 | 0.0024 0.0055 −0.0191 | 5.91 | 28.811 | 23 |
| 54 | Si 5 | −0.0164 0.0114 −0.0001 | 4.48 | 22.873 | 23 |
| 55 | Si 7 | −0.0107 −0.0169 −0.0000 | 4.51 | 22.845 | 23 |
| 56 | Si 7 | 0.0024 0.0055 −0.0191 | 3.19 | 15.920 | 23 |
| 57 | Si 7 | −0.0164 0.0114 −0.0001 | 4.15 | 20.242 | 23 |
| 58 | S 9 | −0.0107 −0.0169 −0.0000 | 2.81 | 14.462 | 23 |
| 59 | S 9 | 0.0024 0.0055 −0.0191 | 1.49 | 7.300 | 23 |
| 60 | S 9 | −0.0164 0.0114 −0.0001 | 2.03 | 9.805 | 23 |
| 61 | S 11 | −0.0107 −0.0169 −0.0000 | 1.63 | 8.324 | 23 |
| 62 | S 11 | 0.0024 0.0055 −0.0191 | 2.20 | 11.366 | 23 |
| 63 | S 11 | −0.0164 0.0114 −0.0001 | 2.60 | 12.470 | 23 |
| 64 | S 13 | −0.0107 −0.0169 −0.0000 | 3.14 | 15.484 | 23 |
| 65 | S 13 | 0.0024 0.0055 −0.0191 | 0.59 | 3.976 | 23 |
| 66 | S 13 | −0.0164 0.0114 −0.0001 | 1.96 | 10.526 | 23 |
| 67 | S 15 | −0.0107 −0.0169 −0.0000 | 2.28 | 11.287 | 22 |
| 68 | S 15 | 0.0024 0.0055 −0.0191 | 2.33 | 11.935 | 22 |
| 69 | S 15 | −0.0164 0.0114 −0.0001 | 1.18 | 6.098 | 23 |
| 70 | S 17 | −0.0107 −0.0169 −0.0000 | 1.92 | 9.509 | 23 |
| 71 | S 17 | 0.0024 0.0055 −0.0191 | 1.01 | 5.322 | 23 |
| 72 | S 17 | −0.0164 0.0114 −0.0001 | 2.51 | 13.398 | 23 |
| 73 | S 19 | −0.0107 −0.0169 −0.0000 | 1.35 | 7.112 | 23 |
| 74 | S 19 | 0.0024 0.0055 −0.0191 | 2.31 | 10.948 | 23 |
| 75 | S 19 | −0.0164 0.0114 −0.0001 | 1.96 | 9.730 | 23 |
| 76 | S 21 | −0.0107 −0.0169 −0.0000 | 1.42 | 6.750 | 23 |
| 77 | S 21 | 0.0024 0.0055 −0.0191 | 1.42 | 7.438 | 23 |
| 78 | S 21 | −0.0164 0.0114 −0.0001 | 3.16 | 16.461 | 23 |
| 79 | S 23 | −0.0107 −0.0169 −0.0000 | 2.11 | 10.761 | 23 |
| 80 | S 23 | 0.0024 0.0055 −0.0191 | 1.07 | 3.691 | 23 |
| 81 | S 23 | −0.0164 0.0114 −0.0001 | 3.24 | 15.908 | 22 |
| 82 | S 25 | −0.0107 −0.0169 −0.0000 | 2.22 | 10.846 | 23 |
| 83 | S 25 | 0.0024 0.0055 −0.0191 | 2.41 | 12.587 | 23 |
| 84 | S 25 | −0.0164 0.0114 −0.0001 | 1.94 | 10.008 | 23 |
| 85 | Mn 27 | −0.0107 −0.0169 −0.0000 | 1.81 | 9.295 | 23 |
| 86 | Mn 27 | 0.0024 0.0055 −0.0191 | 1.11 | 5.034 | 23 |
| 87 | Mn 27 | −0.0164 0.0114 −0.0001 | 0.55 | 2.394 | 23 |
| 88 | Mn 29 | −0.0107 −0.0169 −0.0000 | 1.57 | 7.164 | 23 |
| 89 | Mn 29 | 0.0024 0.0055 −0.0191 | 0.94 | 5.966 | 23 |
| 90 | Mn 29 | −0.0164 0.0114 −0.0001 | 1.43 | 6.362 | 23 |

## The run that the report quotes

```
DAV:  17    -0.295882465863E+03   -0.16588E-03   -0.13133E-03  8560   0.160E-01    0.717E-02
DAV:  18    -0.295882414814E+03    0.51049E-04   -0.24902E-04  8248   0.166E-01    0.320E-02
DAV:  19    -0.295882414429E+03    0.38501E-06   -0.24655E-04  7976   0.680E-02    0.163E-02
DAV:  20    -0.295882419242E+03   -0.48128E-05   -0.15039E-05  6720   0.374E-02    0.115E-02
DAV:  21    -0.295882423164E+03   -0.39221E-05   -0.63905E-06  6112   0.307E-02    0.408E-03
DAV:  22    -0.295882424251E+03   -0.10870E-05   -0.70589E-06  6056   0.166E-02    0.261E-03
DAV:  23    -0.295882423975E+03    0.27662E-06   -0.77091E-07  4120   0.129E-02
   1 F= -.29588242E+03 E0= -.29588242E+03  d E =-.938393E-50  mag=    19.9999
```

```
  FREE ENERGIE OF THE ION-ELECTRON SYSTEM (eV)
  ---------------------------------------------------
  free  energy   TOTEN  =      -295.88242397 eV

  energy  without entropy=     -295.88242397  energy(sigma->0) =     -295.88242397
 POSITION                                       TOTAL-FORCE (eV/Angst)
 -----------------------------------------------------------------------------------
      8.91981     -1.10350      2.86059         0.424958      0.552500     -0.724090
      2.15175     -1.11592      2.82378         0.011782     -0.002817      0.006042
      8.43050     -2.05163      4.04628        -0.152094     -0.279683      0.373032
      1.66000     -2.06951      4.02856        -0.001824      0.005814     -0.002268
      3.09065     -0.24865      1.82201        -0.005203     -0.000887      0.006269
      9.86115     -0.23077      1.83973        -0.195937     -0.177987      0.238678
      0.11228     -1.32892      7.16982         0.005125     -0.003843      0.000091
      6.88279     -1.31104      7.18754         0.016587     -0.002271     -0.027641
      3.92696      3.69813      3.34604         0.000184     -0.004648      0.000205
      6.53189     -2.81930      3.35990        -0.009220     -0.023858      0.009383
      1.99302      1.49595      1.28858         0.001984     -0.003961     -0.004220
      8.76353      1.51383      1.30630         0.005061     -0.034982      0.034620
      3.62982      3.22047      7.11818        -0.006538      0.002918     -0.008686
      6.23475     -3.29696      7.13203        -0.004233      0.002239     -0.004257
      1.61272     -0.71237      5.71643        -0.000956      0.000894     -0.002239
      8.38323     -0.69449      5.73415        -0.026974     -0.007388      0.047139
      4.83931      0.47201      2.86692        -0.006410      0.005108     -0.001957
      7.44424     -6.04542      2.88078        -0.019637     -0.004940     -0.007885
     10.68294     -1.47722      0.38287        -0.027748     -0.008936      0.049084
      3.91243     -1.49509      0.36515        -0.000901     -0.004598      0.007706
      9.75337     -3.60213      4.54359        -0.000557     -0.021221      0.021956
      2.98286     -3.62001      4.52587        -0.002681      0.004694     -0.004308
      5.08993     -0.22305      6.93569        -0.001495     -0.001911      0.019337
      7.69486     -6.74048      6.94954         0.000660     -0.002614      0.017314
      3.89455      1.78779      4.15633        -0.004428      0.002443     -0.006086
      6.49948     -4.72964      4.17018        -0.012977      0.008073     -0.002375
     10.75862     -2.30595      6.39280        -0.005240      0.002047     -0.009271
      3.98811     -2.32383      6.37508        -0.002208     -0.003179      0.001584
      8.16078     -4.48663      6.25979         0.010515      0.001415     -0.018563
      5.55585      2.03080      6.24593         0.010407      0.001578     -0.008592
 -----------------------------------------------------------------------------------
    total drift:                                0.009707      0.002862     -0.003971
```

## Frequencies at the wave vectors that the supercell holds, in THz

(0.500, 0.500, 0.000): 0.91 1.39 1.56 1.84 2.23 2.41 2.50 2.75 3.25 3.37 3.48 3.72 3.98 4.55 4.94 5.18 5.40 5.72 6.00 6.45 6.71 6.85 7.23 7.35 7.60 8.08 8.42 8.85 9.05 9.54 10.30 11.16 12.02 12.29 13.04 13.82 14.12 15.34 15.55 16.32 16.46 16.93 17.89 20.08 32.66

Further known sources of error: the form of the fit or interpolation; the phonons' missing dipole–dipole term.
